# A search for the whole electrode reaction for F1-3: KTlV6Ag2Au2O18

Its self-consistent runs, the preliminary ones and those for corrections included. Energies and band edges depend on the cutoff and k-points, and different programs and functionals share no zero
| Program | Functional | Cutoff (eV) | Cell | Å³/atom | k-points | Energy (eV) | Pressure (GPa) | Largest force (eV/Å) |
| --- | --- | --- | --- | --- | --- | --- | --- | --- |
| VASP | r2scan+rvv10 (spin) | 500 | V4Ag4O12 | 12.446 | 9 | −245.12020 |  | 0.6026 |
| VASP | r2scan+rvv10 | 600 | V4Ag4O12 | 12.219 | 6 | −245.32517 | 0.113 | 0.0367 |
| VASP | r2scan+rvv10 | 600 | V4Ag4O12 | 12.219 | 33 | −245.32149 | 0.076 | 0.0368 |
| VASP | r2scan+rvv10 (spin) | 500 | Tl1Au3O6 | 14.588 | 14 | −239.27784 |  | 0.0894 |
| VASP | r2scan+rvv10 | 600 | Tl1Au3O6 | 14.120 | 10 | −239.34087 | −0.021 | 0.0240 |
| VASP | r2scan+rvv10 | 600 | Tl1Au3O6 | 14.120 | 12 | −239.34128 | 0.013 | 0.0030 |
| VASP | r2scan+rvv10 | 600 | Tl1Au3O6 | 14.120 | 46 | −239.34119 | −0.006 | 0.0047 |
| VASP | r2scan+rvv10 (spin) | 500 | K2V6O16 | 13.277 | 9 | −264.77650 |  | 0.9135 |
| VASP | r2scan+rvv10 | 600 | K2V6O16 | 12.805 | 6 | −264.98986 | −0.009 | 0.0389 |
| VASP | r2scan+rvv10 | 600 | K2V6O16 | 12.805 | 26 | −264.98995 | −0.016 | 0.0389 |
| VASP | r2scan+rvv10 (spin) | 500 | K3V5O14 | 14.844 | 8 | −240.78614 |  | 0.8259 |
| VASP | r2scan+rvv10 | 600 | K3V5O14 | 14.301 | 6 | −240.95703 | −0.049 | 0.0113 |
| VASP | r2scan+rvv10 | 600 | K3V5O14 | 14.301 | 16 | −240.95821 | −0.032 | 0.0108 |
| VASP | r2scan+rvv10 (spin) | 500 | V5Tl3O14 | 15.315 | 8 | −367.34995 |  | 0.7893 |
| VASP | r2scan+rvv10 | 600 | V5Tl3O14 | 14.721 | 4 | −367.53461 | 0.025 | 0.0204 |
| VASP | r2scan+rvv10 | 600 | V5Tl3O14 | 14.721 | 16 | −367.53410 | −0.063 | 0.0209 |
| VASP | r2scan+rvv10 (spin) | 500 | V4Ag2O11 | 11.955 | 12 | −200.69829 |  | 0.8824 |
| VASP | r2scan+rvv10 | 600 | V4Ag2O11 | 11.699 | 12 | −200.87329 | −0.044 | 0.0065 |
| VASP | r2scan+rvv10 | 600 | V4Ag2O11 | 11.699 | 51 | −200.87361 | −0.086 | 0.0062 |
| VASP | r2scan+rvv10 (spin) | 500 | V4Ag2O11 | 11.699 | 17 | −200.75972 |  | 0.0136 |
| VASP | r2scan+rvv10 | 500 | V4Ag2O11 | 11.699 | 17 | −200.75972 |  | 0.0140 |
| VASP | r2scan+rvv10 | 600 | V4Ag2O11 | 11.699 | 39 | −200.87349 | −0.094 | 0.0065 |
| VASP | r2scan+rvv10 (spin) | 500 | V6Tl2O16 | 13.567 | 9 | −349.12709 |  | 0.8742 |
| VASP | r2scan+rvv10 | 600 | V6Tl2O16 | 13.100 | 6 | −349.34613 | −0.027 | 0.0093 |
| VASP | r2scan+rvv10 | 600 | V6Tl2O16 | 13.100 | 24 | −349.34712 | −0.021 | 0.0061 |
| VASP | r2scan+rvv10 (spin) | 500 | K2V4Ag2O12 | 14.978 | 9 | −230.82541 |  | 0.5383 |
| VASP | r2scan+rvv10 | 600 | K2V4Ag2O12 | 14.632 | 6 | −231.00873 | −0.020 | 0.0305 |
| VASP | r2scan+rvv10 | 600 | K2V4Ag2O12 | 14.632 | 24 | −231.00840 | −0.026 | 0.0310 |
| VASP | r2scan+rvv10 (spin) | 500 | V4Tl2Ag2O12 | 15.584 | 8 | −315.20590 |  | 0.5841 |
| VASP | r2scan+rvv10 | 600 | V4Tl2Ag2O12 | 15.093 | 6 | −315.42587 | 0.046 | 0.0218 |
| VASP | r2scan+rvv10 | 600 | V4Tl2Ag2O12 | 15.093 | 24 | −315.42715 | 0.036 | 0.0207 |
| VASP | r2scan+rvv10 (spin) | 500 | Li16Ag10 | 16.644 | 4 | −255.78472 |  | 0.0268 |
| VASP | r2scan+rvv10 | 600 | Li16Ag10 | 16.288 | 4 | −256.07207 | 0.005 | 0.0150 |
| VASP | r2scan+rvv10 (spin) | 500 | Li16Ag10 | 16.288 | 8 | −255.66946 |  | 0.0608 |
| VASP | r2scan+rvv10 | 500 | Li16Ag10 | 16.288 | 8 | −255.66945 |  | 0.0631 |
| VASP | r2scan+rvv10 | 600 | Li16Ag10 | 16.288 | 10 | −255.95654 | 0.003 | 0.0563 |
| VASP | r2scan+rvv10 (spin) | 500 | Li3Au1 | 15.498 | 8 | −63.04954 |  | 0.0000 |
| VASP | r2scan+rvv10 | 600 | Li3Au1 | 15.122 | 10 | −63.08870 | 0.014 | 0.0000 |
| VASP | r2scan+rvv10 | 600 | Li3Au1 | 15.122 | 72 | −63.06380 | −0.080 | 0.0000 |
| VASP | r2scan+rvv10 (spin) | 500 | Li2O1 | 7.961 | 16 | −19.90133 |  | 0.0000 |
| VASP | r2scan+rvv10 | 600 | Li2O1 | 7.968 | 10 | −19.90801 | 0.002 | 0.0000 |
| VASP | r2scan+rvv10 | 600 | Li2O1 | 7.968 | 35 | −19.90823 | 0.003 | 0.0000 |
| VASP | r2scan+rvv10 (spin) | 500 | Li26Tl6 | 18.381 | 3 | −428.03733 |  | 0.1076 |
| VASP | r2scan+rvv10 | 600 | Li26Tl6 | 18.016 | 3 | −428.42109 | 0.024 | 0.0071 |
| VASP | r2scan+rvv10 | 600 | Li26Tl6 | 18.016 | 10 | −428.09430 | −0.121 | 0.0305 |
| VASP | r2scan+rvv10 (spin) | 500 | K1 | 78.046 | 8 | −8.09404 |  | 0.0000 |
| VASP | r2scan+rvv10 (spin) | 600 | K1 | 74.975 | 16 | −8.14688 | 0.007 | 0.0000 |
| VASP | r2scan+rvv10 (spin) | 600 | K1 | 75.106 | 16 | −8.14689 | 0.002 | 0.0000 |
| VASP | r2scan+rvv10 | 600 | K1 | 74.975 | 56 | −8.15328 | −0.002 | 0.0000 |
| VASP | r2scan+rvv10 (spin) | 500 | V1 | 13.264 | 20 | −15.78391 |  | 0.0000 |
| VASP | r2scan+rvv10 (spin) | 600 | V1 | 13.171 | 56 | −15.80144 | 0.164 | 0.0000 |
| VASP | r2scan+rvv10 (spin) | 600 | V1 | 13.171 | 56 | −15.80144 | 0.167 | 0.0000 |
| VASP | r2scan+rvv10 (spin) | 500 | V1 | 13.171 | 120 | −15.79178 |  | 0.0000 |
| VASP | r2scan+rvv10 | 500 | V1 | 13.171 | 120 | −15.79178 |  | 0.0000 |
| VASP | r2scan+rvv10 (spin) | 500 | V2 | 13.171 | 70 | −31.56998 |  | 0.0000 |
| VASP | r2scan+rvv10 | 500 | V1 | 13.171 | 125 | −15.78635 |  | 0.0000 |
| VASP | r2scan+rvv10 (spin) | 500 | V2 | 13.171 | 333 | −31.57490 |  | 0.0000 |
| VASP | r2scan+rvv10 | 500 | V1 | 13.171 | 145 | −15.78752 |  | 0.0000 |
| VASP | r2scan+rvv10 | 600 | V1 | 13.171 | 286 | −15.80211 | −0.008 | 0.0000 |
| VASP | r2scan+rvv10 (spin) | 500 | Li3Tl1 | 18.099 | 8 | −65.79491 |  | 0.0000 |
| VASP | r2scan+rvv10 (spin) | 600 | Li3Tl1 | 18.146 | 10 | −65.77781 | 0.000 | 0.0000 |
| VASP | r2scan+rvv10 (spin) | 600 | Li3Tl1 | 18.147 | 10 | −65.77781 | −0.007 | 0.0000 |
| VASP | r2scan+rvv10 | 600 | Li3Tl1 | 18.146 | 72 | −65.81104 | −0.150 | 0.0000 |
| VASP | r2scan+rvv10 (spin) | 500 | Li2Ag1Au1 | 15.154 | 8 | −77.73357 |  | 0.0000 |
| VASP | r2scan+rvv10 | 600 | Li2Ag1Au1 | 14.750 | 10 | −77.70349 | 0.022 | 0.0000 |
| VASP | r2scan+rvv10 (spin) | 500 | Li2Ag1Au1 | 14.750 | 22 | −77.71403 |  | 0.0000 |
| VASP | r2scan+rvv10 | 500 | Li2Ag1Au1 | 14.750 | 22 | −77.71402 |  | 0.0000 |
| VASP | r2scan+rvv10 | 600 | Li2Ag1Au1 | 14.750 | 72 | −77.70596 | 0.130 | 0.0000 |
